# A search for the voltage window for F1-1: ErCrInO5

Its self-consistent runs, the preliminary ones and those for corrections included. Energies and band edges depend on the cutoff and k-points, and different programs and functionals share no zero
| Program | Functional | Cutoff (eV) | Cell | Å³/atom | k-points | Energy (eV) | Pressure (GPa) | Largest force (eV/Å) |
| --- | --- | --- | --- | --- | --- | --- | --- | --- |
| VASP | r2scan+rvv10 (spin) | 500 | In16O24 | 13.093 | 4 | −570.43758 |  | 0.0326 |
| VASP | r2scan+rvv10 | 600 | In16O24 | 13.003 | 3 | −570.41631 | 0.024 | 0.0049 |
| VASP | r2scan+rvv10 | 600 | In16O24 | 13.003 | 8 | −570.43170 | 0.063 | 0.0039 |
| VASP | r2scan+rvv10 (spin, 4f in the core) | 500 | Er4Cr4O14 | 10.972 | 4 | −348.69505 |  | 0.2325 |
| VASP | r2scan+rvv10 (spin, 4f in the core) | 600 | Er4Cr4O14 | 10.832 | 4 | −348.82503 | 0.061 | 0.0129 |
| VASP | r2scan+rvv10 (4f in the core) | 500 | Er4Cr4O14 | 10.832 | 8 | −343.47615 |  | 0.4361 |
| VASP | r2scan+rvv10 (spin, 4f in the core) | 500 | Er4Cr4O14 | 10.832 | 8 | −348.72397 |  | 0.0287 |
| VASP | r2scan+rvv10 (spin, 4f in the core) | 500 | Er4Cr4O14 | 10.832 | 13 | −348.20006 |  | 0.1781 |
| VASP | r2scan+rvv10 (spin, 4f in the core) | 500 | Er4Cr4O14 | 12.361 | 8 | −346.14394 |  | 0.2196 |
| VASP | r2scan+rvv10 (spin, 4f in the core) | 500 | Er4Cr4O14 | 12.361 | 13 | −345.67399 |  | 0.4276 |
| VASP | r2scan+rvv10 (spin, 4f in the core) | 600 | Er4Cr4O14 | 10.832 | 16 | −348.80153 | 0.138 | 0.0187 |
| VASP | r2scan+rvv10 (spin) | 500 | Li1Cr1O2 | 8.765 | 28 | −41.91269 |  | 0.0961 |
| VASP | r2scan+rvv10 (spin) | 600 | Li1Cr1O2 | 8.690 | 16 | −41.92983 | −0.056 | 0.0001 |
| VASP | r2scan+rvv10 | 500 | Li1Cr1O2 | 8.690 | 16 | −39.85148 |  | 0.3866 |
| VASP | r2scan+rvv10 (spin) | 500 | Li1Cr1O2 | 8.690 | 16 | −41.91296 |  | 0.0290 |
| VASP | r2scan+rvv10 (spin) | 500 | Li2Cr2O4 | 8.690 | 31 | −83.92947 |  | 0.2099 |
| VASP | r2scan+rvv10 (spin) | 500 | Li1Cr1O2 | 8.690 | 28 | −41.91355 |  | 0.0294 |
| VASP | r2scan+rvv10 (spin) | 500 | Li2Cr2O4 | 8.690 | 14 | −83.83060 |  | 0.0200 |
| VASP | r2scan+rvv10 (spin) | 500 | Li2Cr2O4 | 8.690 | 20 | −83.92643 |  | 0.2106 |
| VASP | r2scan+rvv10 (spin) | 500 | Li4Cr4O8 | 8.690 | 21 | −167.86086 |  | 0.2120 |
| VASP | r2scan+rvv10 (spin) | 500 | Li1Cr1O2 | 8.690 | 35 | −41.91367 |  | 0.0279 |
| VASP | r2scan+rvv10 (spin) | 600 | Li4Cr4O8 | 8.585 | 13 | −167.98505 | −0.002 | 0.0019 |
| VASP | r2scan+rvv10 (spin, 4f in the core) | 500 | Er2Cr2O6 | 11.225 | 10 | −166.78318 |  | 0.6655 |
| VASP | r2scan+rvv10 (spin, 4f in the core) | 600 | Er2Cr2O6 | 10.680 | 6 | −167.21191 | −0.030 | 0.0033 |
| VASP | r2scan+rvv10 (spin, 4f in the core) | 600 | Er2Cr2O6 | 10.680 | 6 | −167.21218 | 0.023 | 0.0019 |
| VASP | r2scan+rvv10 (4f in the core) | 500 | Er2Cr2O6 | 10.680 | 10 | −162.84356 |  | 0.3252 |
| VASP | r2scan+rvv10 (spin, 4f in the core) | 500 | Er2Cr2O6 | 10.680 | 10 | −167.18269 |  | 0.0101 |
| VASP | r2scan+rvv10 (spin, 4f in the core) | 500 | Er2Cr2O6 | 10.680 | 10 | −167.29046 |  | 0.0760 |
| VASP | r2scan+rvv10 (spin, 4f in the core) | 500 | Er4Cr4O12 | 10.680 | 16 | −334.44068 |  | 0.1116 |
| VASP | r2scan+rvv10 (spin, 4f in the core) | 500 | Er2Cr2O6 | 10.680 | 13 | −167.18131 |  | 0.0096 |
| VASP | r2scan+rvv10 (spin, 4f in the core) | 500 | Er4Cr4O12 | 10.680 | 16 | −334.51195 |  | 0.0989 |
| VASP | r2scan+rvv10 (spin, 4f in the core) | 500 | Er4Cr4O12 | 10.680 | 5 | −334.47921 |  | 0.1431 |
| VASP | r2scan+rvv10 (spin, 4f in the core) | 600 | Er2Cr2O6 | 10.680 | 32 | −167.32295 | −0.768 | 0.0903 |
| VASP | r2scan+rvv10 (spin) | 500 | Li12Cr6O24 | 12.686 | 6 | −376.55253 |  | 0.2661 |
| VASP | r2scan+rvv10 | 600 | Li12Cr6O24 | 12.292 | 4 | −376.80304 | −0.002 | 0.0078 |
| VASP | r2scan+rvv10 | 600 | Li12Cr6O24 | 12.292 | 12 | −376.80166 | −0.053 | 0.0201 |
| VASP | r2scan+rvv10 (spin) | 500 | Li2Cr2O4 | 8.739 | 28 | −83.81768 |  | 0.1215 |
| VASP | r2scan+rvv10 (spin) | 600 | Li2Cr2O4 | 8.691 | 18 | −83.86046 | −0.053 | 0.0151 |
| VASP | r2scan+rvv10 | 500 | Li2Cr2O4 | 8.691 | 20 | −79.69520 |  | 0.3966 |
| VASP | r2scan+rvv10 (spin) | 500 | Li2Cr2O4 | 8.691 | 20 | −83.82335 |  | 0.0439 |
| VASP | r2scan+rvv10 (spin) | 500 | Li2Cr2O4 | 8.691 | 20 | −83.92482 |  | 0.2230 |
| VASP | r2scan+rvv10 (spin) | 500 | Li4Cr4O8 | 8.691 | 12 | −167.65370 |  | 0.0373 |
| VASP | r2scan+rvv10 (spin) | 500 | Li2Cr2O4 | 8.691 | 22 | −83.82326 |  | 0.0449 |
| VASP | r2scan+rvv10 (spin) | 500 | Li4Cr4O8 | 8.691 | 14 | −167.85178 |  | 0.2135 |
| VASP | r2scan+rvv10 (spin) | 500 | Li4Cr4O8 | 8.691 | 12 | −167.85508 |  | 0.2184 |
| VASP | r2scan+rvv10 (spin) | 500 | Li4Cr4O8 | 8.691 | 14 | −167.86327 |  | 0.2605 |
| VASP | r2scan+rvv10 (spin) | 500 | Li2Cr2O4 | 8.691 | 28 | −83.82438 |  | 0.0428 |
| VASP | r2scan+rvv10 (spin) | 500 | Li4Cr4O8 | 8.691 | 15 | −167.86001 |  | 0.2614 |
| VASP | r2scan+rvv10 (spin) | 500 | Li2Cr2O4 | 8.691 | 25 | −83.82491 |  | 0.0437 |
| VASP | r2scan+rvv10 (spin) | 600 | Li4Cr4O8 | 8.580 | 12 | −168.00404 | −0.014 | 0.0107 |
| VASP | r2scan+rvv10 (spin) | 600 | Li2Cr2O4 | 8.587 | 18 | −83.99212 | −0.029 | 0.0024 |
